# A search under pressure: Li4MgN2O8

DFT here is VASP in r²SCAN+rVV10.

P1 at 20 GPa, as DFT relaxed it:
Pnn2; a 6.625, b 6.794, c 4.738, α 90.0, β 90.0, γ 90.0
Li 4c 0.809 0.180 0.655
Li 2b 0.000 0.500 0.781
Li 2b 0.000 0.500 0.281
Mg 2a 0.000 0.000 0.148
N 4c 0.223 0.231 0.654
O 4c 0.710 0.093 0.008
O 4c 0.065 0.219 0.835
O 4c 0.732 0.423 0.973
O 4c 0.896 0.259 0.305
Li has 4 or 6 O at 1.78–2.06 Å; Mg has 8 O at 2.03–2.24 Å; N has 4 O at 1.35–1.38 Å.

VASP's OSZICAR for P1 at 20 GPa, and the stress from its OUTCAR, to which the script adds a correction for the finite basis (the Pulay stress):
       N       E                     dE             d eps       ncg     rms          rms(c)
DAV:   1    -0.207952363474E+03   -0.20795E+03   -0.38998E+00  7640   0.181E+01    0.302E+00
DAV:   2    -0.207941121421E+03    0.11242E-01   -0.23387E-01  9016   0.412E+00    0.173E+00
DAV:   3    -0.207939034197E+03    0.20872E-02   -0.22639E-02  8392   0.681E-01    0.676E-01
DAV:   4    -0.207937922794E+03    0.11114E-02   -0.15368E-03  8792   0.463E-01    0.753E-02
DAV:   5    -0.207937766826E+03    0.15597E-03   -0.22586E-04  8224   0.147E-01    0.230E-02
DAV:   6    -0.207937743172E+03    0.23653E-04   -0.36625E-05  6584   0.454E-02    0.106E-02
DAV:   7    -0.207937725763E+03    0.17410E-04   -0.82888E-06  3888   0.189E-02    0.388E-03
DAV:   8    -0.207937720242E+03    0.55202E-05   -0.20538E-06  3888   0.156E-02
   1 F= -.20793772E+03 E0= -.20793772E+03  d E =-.260343E-38
  in kB     197.12170   197.01970   197.11586     0.00000     0.00000     0.00000
  external pressure =      197.09 kB  Pullay stress =        0.00 kB

S15 at 20 GPa, as DFT relaxed it:
Pc; a 10.273, b 2.864, c 7.795, α 90.0, β 95.9, γ 90.0
Li 2a 0.321 0.008 0.237
Li 2a 0.686 0.494 0.036
Li 2a 0.452 0.496 0.003
Li 2a 0.008 0.750 0.136
Mg 2a 0.554 0.004 0.267
N 2a 0.839 0.309 0.344
N 2a 0.171 0.795 0.428
O 2a 0.932 0.254 0.259
O 2a 0.582 0.996 0.021
O 2a 0.074 0.246 0.009
O 2a 0.430 0.505 0.250
O 2a 0.273 0.023 0.994
O 2a 0.845 0.192 0.497
O 2a 0.165 0.658 0.276
O 2a 0.733 0.487 0.277
Li has 5 or 6 O at 1.78–2.28 Å; Mg has 4 O at 1.91–1.97 Å; N has 3 O at 1.23–1.26 Å.

VASP's OSZICAR for S15 at 20 GPa, and the stress from its OUTCAR, to which the script adds a correction for the finite basis (the Pulay stress):
       N       E                     dE             d eps       ncg     rms          rms(c)
DAV:   1    -0.210141010369E+03   -0.21014E+03   -0.43009E+00  7384   0.191E+01    0.300E+00
DAV:   2    -0.210107188919E+03    0.33821E-01   -0.26686E-01  8392   0.430E+00    0.162E+00
DAV:   3    -0.210100873211E+03    0.63157E-02   -0.23255E-02  8320   0.947E-01    0.721E-01
DAV:   4    -0.210098085642E+03    0.27876E-02   -0.42336E-03  8376   0.507E-01    0.120E-01
DAV:   5    -0.210098015861E+03    0.69781E-04   -0.52087E-04  8248   0.213E-01    0.729E-02
DAV:   6    -0.210098017327E+03   -0.14659E-05   -0.98537E-05  8320   0.760E-02    0.244E-02
DAV:   7    -0.210098002224E+03    0.15103E-04   -0.11368E-05  4808   0.331E-02    0.646E-03
DAV:   8    -0.210098006074E+03   -0.38498E-05   -0.58185E-06  4280   0.215E-02
   1 F= -.21009801E+03 E0= -.21009801E+03  d E =-.835289E-43
  in kB     197.31633   196.35961   196.90008     0.00000     0.00000    -0.48200
  external pressure =      196.86 kB  Pullay stress =        0.00 kB

S6 at 20 GPa, as DFT relaxed it:
C2; a 20.509, b 2.859, c 7.841, α 90.0, β 95.6, γ 90.0
Li 4c 0.162 0.551 0.577
Li 4c 0.272 0.552 0.621
Li 2b 0.000 0.390 0.500
Li 4c 0.158 0.559 0.115
Li 2a 0.000 0.982 0.000
Mg 4c 0.221 0.063 0.859
N 4c 0.417 0.967 0.206
N 4c 0.417 0.339 0.710
O 4c 0.138 0.570 0.871
O 4c 0.420 0.852 0.357
O 4c 0.034 0.480 0.872
O 4c 0.286 0.563 0.888
O 4c 0.464 0.392 0.624
O 4c 0.211 0.053 0.615
O 4c 0.134 0.633 0.349
O 4c 0.420 0.487 0.860
Li has 4 to 6 O at 1.75–2.08 Å; Mg has 6 O at 1.91–2.25 Å; N has 3 O at 1.23–1.26 Å.

VASP's OSZICAR for S6 at 20 GPa, and the stress from its OUTCAR, to which the script adds a correction for the finite basis (the Pulay stress):
       N       E                     dE             d eps       ncg     rms          rms(c)
DAV:   1    -0.210208731456E+03   -0.21021E+03   -0.43994E+00 11104   0.194E+01    0.315E+00
DAV:   2    -0.210146961068E+03    0.61770E-01   -0.32822E-01 12528   0.528E+00    0.153E+00
DAV:   3    -0.210140346509E+03    0.66146E-02   -0.33581E-02 12040   0.121E+00    0.825E-01
DAV:   4    -0.210136768620E+03    0.35779E-02   -0.78931E-03 12736   0.647E-01    0.154E-01
DAV:   5    -0.210136568883E+03    0.19974E-03   -0.14933E-03 12328   0.317E-01    0.740E-02
DAV:   6    -0.210136536301E+03    0.32582E-04   -0.18830E-04 12200   0.133E-01    0.302E-02
DAV:   7    -0.210136540617E+03   -0.43164E-05   -0.31493E-05  9352   0.356E-02
   1 F= -.21013654E+03 E0= -.21013654E+03  d E =-.458065E-11
  in kB     197.49816   197.29989   197.47984     0.00000    -0.00000    -0.06017
  external pressure =      197.43 kB  Pullay stress =        0.00 kB

LiNO3 at 20 GPa, as DFT relaxed it:
R-3c; a 4.378, b 4.378, c 13.361, α 90.0, β 90.0, γ 120.0
Li 6b 0.333 0.667 0.167
N 6a 0.000 0.000 0.250
O 18e 0.000 0.283 0.250
Li has 6 O at 1.93 Å; N has 3 O at 1.24 Å.

VASP's OSZICAR for LiNO3 at 20 GPa, and the stress from its OUTCAR, to which the script adds a correction for the finite basis (the Pulay stress):
       N       E                     dE             d eps       ncg     rms          rms(c)
DAV:   1    -0.706102221953E+02   -0.70610E+02   -0.14447E+00  5700   0.188E+01    0.150E+00
DAV:   2    -0.706090663534E+02    0.11558E-02   -0.55058E-02  7384   0.219E+00    0.970E-01
DAV:   3    -0.706092870377E+02   -0.22068E-03   -0.29218E-03  7372   0.574E-01    0.453E-01
DAV:   4    -0.706092689179E+02    0.18120E-04   -0.45822E-04  7136   0.208E-01    0.255E-02
DAV:   5    -0.706092672972E+02    0.16206E-05   -0.28798E-05  8136   0.776E-02
   1 F= -.70609267E+02 E0= -.70609267E+02  d E =-.426780E-16
  in kB     198.91457   198.91457   194.49734     0.00000    -0.00000     0.00000
  external pressure =      197.44 kB  Pullay stress =        0.00 kB

MgO at 20 GPa, as DFT relaxed it:
Fm-3m; a 4.057, b 4.057, c 4.057, α 90.0, β 90.0, γ 90.0
Mg 4b 0.500 0.000 0.000
O 4a 0.000 0.000 0.000
Mg has 6 O at 2.03 Å.

VASP's OSZICAR for MgO at 20 GPa, and the stress from its OUTCAR, to which the script adds a correction for the finite basis (the Pulay stress):
       N       E                     dE             d eps       ncg     rms          rms(c)
DAV:   1    -0.158011731951E+02   -0.15801E+02   -0.31367E-01  4000   0.214E+00    0.313E-01
DAV:   2    -0.157991408063E+02    0.20324E-02   -0.10644E-02  3888   0.376E-01    0.167E-01
DAV:   3    -0.157990963543E+02    0.44452E-04   -0.40851E-04  3888   0.544E-02    0.958E-02
DAV:   4    -0.157991167029E+02   -0.20349E-04   -0.12970E-04  4192   0.851E-02    0.884E-03
DAV:   5    -0.157991203602E+02   -0.36573E-05   -0.92285E-06  3616   0.135E-02    0.599E-03
DAV:   6    -0.157991198957E+02    0.46452E-06   -0.31916E-06  4080   0.847E-03
   1 F= -.15799120E+02 E0= -.15799120E+02  d E =-.125341E-64
  in kB     197.29392   197.29392   197.29392    -0.00000    -0.00000    -0.00000
  external pressure =      197.29 kB  Pullay stress =        0.00 kB

Li2O at 20 GPa, as DFT relaxed it:
Fm-3m; a 4.328, b 4.328, c 4.328, α 90.0, β 90.0, γ 90.0
Li 8c 0.250 0.750 0.750
O 4a 0.000 0.000 0.000
Li has 4 O at 1.87 Å.

VASP's OSZICAR for Li2O at 20 GPa, and the stress from its OUTCAR, to which the script adds a correction for the finite basis (the Pulay stress):
       N       E                     dE             d eps       ncg     rms          rms(c)
DAV:   1    -0.197323121422E+02   -0.19732E+02   -0.33928E-01  2240   0.269E+00    0.108E+00
DAV:   2    -0.197297687051E+02    0.25434E-02   -0.15071E-02  3360   0.577E-01    0.469E-01
DAV:   3    -0.197289857031E+02    0.78300E-03   -0.23923E-04  2288   0.134E-01    0.228E-01
DAV:   4    -0.197280897721E+02    0.89593E-03   -0.17053E-04  2832   0.123E-01    0.664E-03
DAV:   5    -0.197280537921E+02    0.35980E-04   -0.19958E-06  3056   0.109E-02    0.277E-03
DAV:   6    -0.197280238287E+02    0.29963E-04   -0.51897E-07  2800   0.507E-03    0.482E-04
DAV:   7    -0.197280283873E+02   -0.45586E-05   -0.60397E-09  1952   0.723E-04    0.178E-04
DAV:   8    -0.197280302811E+02   -0.18938E-05   -0.19493E-09  1632   0.345E-04    0.353E-05
DAV:   9    -0.197280306026E+02   -0.32150E-06   -0.28458E-10  1408   0.125E-04
   1 F= -.19728031E+02 E0= -.19728031E+02  d E =-.210485E-57
  in kB     197.36142   197.36142   197.36142    -0.00000     0.00000     0.00000
  external pressure =      197.36 kB  Pullay stress =        0.00 kB
